# Phonons of CaS in DFT: Ca5Mg4H14S2

Calculated with VASP (r²SCAN+rVV10) and phonopy.

## The displacements

| Run | Atom | Displacement (Å) | Energy above the undisplaced cell (meV) | Restoring force over displacement (eV/Å²) | Electronic steps |
| --- | --- | --- | --- | --- | --- |
| 1 | S 1 | 0.0107 −0.0160 0.0053 | 1.18 | 5.895 | 10 |
| 2 | Ca 21 | 0.0107 −0.0160 0.0053 | 1.13 | 5.642 | 9 |
| 3 | S 1 | −0.0107 0.0160 −0.0053 | 1.18 | 5.895 | 10 |
| 4 | Ca 21 | −0.0107 0.0160 −0.0053 | 1.13 | 5.633 | 10 |

## The run that the report quotes

```
DAV:   4    -0.489323267562E+03    0.36790E-02   -0.36339E-02   608   0.707E-01    0.291E-01
DAV:   5    -0.489323626390E+03   -0.35883E-03   -0.37727E-03   608   0.336E-01    0.119E-01
DAV:   6    -0.489323623908E+03    0.24823E-05   -0.11326E-04   624   0.670E-02    0.973E-02
DAV:   7    -0.489323645327E+03   -0.21420E-04   -0.35817E-05   592   0.268E-02    0.120E-02
DAV:   8    -0.489323643920E+03    0.14071E-05   -0.14305E-05   552   0.130E-02    0.119E-02
DAV:   9    -0.489323642669E+03    0.12514E-05   -0.52270E-07   304   0.540E-03    0.382E-03
DAV:  10    -0.489323641907E+03    0.76206E-06   -0.32042E-07   304   0.336E-03
   1 F= -.48932364E+03 E0= -.48932364E+03  d E =-.124496E-11
```

```
  FREE ENERGIE OF THE ION-ELECTRON SYSTEM (eV)
  ---------------------------------------------------
  free  energy   TOTEN  =      -489.32364191 eV

  energy  without entropy=     -489.32364191  energy(sigma->0) =     -489.32364191
 POSITION                                       TOTAL-FORCE (eV/Angst)
 -----------------------------------------------------------------------------------
      5.66036     -8.49055      2.83018         0.064630     -0.093578      0.031181
      5.67105    -11.34211    -11.34211         0.000304      0.002365      0.004930
      5.67105     -8.50658     -8.50658        -0.000311      0.005640     -0.000670
      5.67105     -5.67105     -5.67105         0.000281      0.006916     -0.007992
      0.00000     -5.67105    -11.34211        -0.000311      0.000365     -0.001362
      0.00000     -2.83553     -8.50658        -0.006327      0.000942     -0.000309
     -2.83553     -2.83553     -5.67105        -0.004216     -0.002250     -0.005005
      8.50658    -11.34211     -8.50658        -0.004217     -0.002284     -0.005011
      8.50658     -8.50658     -5.67105        -0.008948      0.008688     -0.000203
      2.83553     -8.50658    -11.34211         0.000086      0.000862     -0.000294
      2.83553     -5.67105     -8.50658         0.004000      0.000198      0.000173
      2.83553     -2.83553     -5.67105        -0.000651     -0.001802      0.003388
      0.00000     -2.83553     -2.83553         0.000314      0.002395      0.004917
     -2.83553     -5.67105     -8.50658        -0.008807      0.008508     -0.000283
     -0.00000     -5.67105     -5.67105        -0.000330      0.005752     -0.000647
      2.83553     -8.50658     -5.67105         0.003956      0.000194      0.000233
      2.83553     -5.67105     -2.83553         0.000098      0.000864     -0.000273
      5.67105     -8.50658     -2.83553        -0.000317      0.000346     -0.001353
     -0.00000     -8.50658     -8.50658         0.000322      0.006971     -0.008119
      2.83553    -11.34211     -8.50658        -0.000722     -0.001789      0.003424
      2.83553     -8.50658     -2.83553        -0.001120      0.001566      0.001026
      2.83553     -5.67105      0.00000         0.002491     -0.004397      0.002726
      2.83553     -8.50658    -14.17764         0.002414     -0.004403      0.002635
      2.83553     -5.67105    -11.34211        -0.001108      0.001553      0.001114
      2.83553     -2.83553     -8.50658        -0.015049      0.005394     -0.001820
      2.83553    -11.34211    -11.34211         0.001003     -0.000468     -0.003204
      5.67105     -8.50658     -0.00000        -0.004464      0.006423     -0.007306
      0.00000     -8.50658     -5.67105        -0.004423      0.022781     -0.001315
     -0.00000     -5.67105     -2.83553        -0.000126     -0.002800     -0.001089
      5.67105     -5.67105     -8.50658        -0.004610      0.020477     -0.001471
     -0.00000     -5.67105    -14.17763        -0.004462      0.006610     -0.007126
      5.67105    -11.34211     -8.50658         0.002195     -0.000490     -0.001480
     -2.83553     -2.83553     -8.50658        -0.014006      0.005575     -0.001915
     -0.00000     -2.83553     -5.67105         0.002052     -0.000499     -0.001301
      2.83553     -2.83553     -2.83553         0.001025     -0.000563     -0.003192
      5.67105     -5.67105     -2.83553         0.000025     -0.000586      0.004156
     -0.00000     -5.67105     -8.50658         0.002137     -0.002499      0.000855
      2.83553     -8.50658     -8.50658        -0.002540     -0.000197      0.000519
      2.83553     -5.67105     -5.67105        -0.002442     -0.000198      0.000621
      5.67105     -8.50658     -5.67105         0.002173     -0.002582      0.000840
 -----------------------------------------------------------------------------------
    total drift:                                0.000055      0.000571      0.000101
```

## Frequencies at the wave vectors that the supercell holds, in THz

(0.200, −0.100, 0.300): 3.46 3.82 6.15 6.67 7.30 8.33

(0.000, 0.500, −0.500): 3.47 3.47 5.65 7.03 7.03 7.89

(−0.100, 0.050, 0.350): 4.11 4.70 6.26 6.71 6.89 9.05

(0.400, −0.200, −0.400): 4.49 4.99 5.89 6.97 7.54 7.67

(0.500, 0.250, −0.250): 4.89 4.89 5.95 6.99 7.61 7.61

Further known sources of error: the mesh of k-points or wave vectors.
